# A shear to the peak of the stress for F1-1: Li20Zr2Ti

Its self-consistent runs, the preliminary ones and those for corrections included. Energies and band edges depend on the cutoff and k-points, and different programs and functionals share no zero
| Program | Functional | Cutoff (eV) | Cell | Å³/atom | k-points | Energy (eV) | Pressure (GPa) | Largest force (eV/Å) |
| --- | --- | --- | --- | --- | --- | --- | --- | --- |
| Our DFT code | r2scan+rvv10 | 500 | Li20Zr2Ti1 | 20.730 | 71 | −14991.21920 | 0.000 | 0.0001 |
| Our DFT code | r2scan+rvv10 | 500 | Li20Zr2Ti1 | 20.788 | 114 | −14991.20926 | 0.000 | 0.0025 |
| Our DFT code | r2scan+rvv10 | 500 | Li20Zr2Ti1 | 20.788 | 98 | −14991.21194 | −0.001 | 0.0013 |
| Our DFT code | r2scan+rvv10 | 500 | Li20Zr2Ti1 | 20.996 | 98 | −14991.20661 | −0.196 | 0.0002 |
| Our DFT code | r2scan+rvv10 | 500 | Li20Zr2Ti1 | 20.996 | 98 | −14991.20707 | −0.196 | 0.0002 |
| Our DFT code | r2scan+rvv10 | 500 | Li20Zr2Ti1 | 20.996 | 98 | −14991.20835 | −0.145 | 0.0007 |
| Our DFT code | r2scan+rvv10 | 500 | Li20Zr2Ti1 | 20.788 | 98 | −14991.21316 | −0.002 | 0.0006 |
| Our DFT code | r2scan+rvv10 | 500 | Li20Zr2Ti1 | 20.788 | 98 | −14991.21041 | −0.001 | 0.0002 |
| Our DFT code | r2scan+rvv10 | 500 | Li20Zr2Ti1 | 20.783 | 98 | −14991.21339 | 0.002 | 0.0013 |
| Our DFT code | r2scan+rvv10 | 500 | Li20Zr2Ti1 | 20.768 | 98 | −14991.16677 | 0.009 | 0.0006 |
| Our DFT code | r2scan+rvv10 | 500 | Li20Zr2Ti1 | 20.806 | 98 | −14991.17425 | 0.000 | 0.0002 |
| Our DFT code | r2scan+rvv10 | 500 | Li20Zr2Ti1 | 20.806 | 98 | −14991.17500 | 0.000 | 0.0005 |
| Our DFT code | r2scan+rvv10 | 500 | Li20Zr2Ti1 | 20.836 | 98 | −14991.05466 | 0.013 | 0.0004 |
| Our DFT code | r2scan+rvv10 | 500 | Li20Zr2Ti1 | 20.878 | 98 | −14991.05469 | 0.001 | 0.0004 |
| Our DFT code | r2scan+rvv10 | 500 | Li20Zr2Ti1 | 20.947 | 98 | −14990.85770 | 0.022 | 0.0005 |
| Our DFT code | r2scan+rvv10 | 500 | Li20Zr2Ti1 | 21.055 | 98 | −14990.86422 | 0.004 | 0.0001 |
| Our DFT code | r2scan+rvv10 | 500 | Li20Zr2Ti1 | 21.065 | 98 | −14990.86624 | −0.001 | 0.0005 |
| Our DFT code | r2scan+rvv10 | 500 | Li20Zr2Ti1 | 21.061 | 98 | −14990.86801 | −0.003 | 0.0003 |
| Our DFT code | r2scan+rvv10 | 500 | Li20Zr2Ti1 | 21.221 | 98 | −14990.65180 | 0.006 | 0.0007 |
| Our DFT code | r2scan+rvv10 | 500 | Li20Zr2Ti1 | 21.176 | 98 | −14990.67410 | −0.021 | 0.0004 |
| Our DFT code | r2scan+rvv10 | 500 | Li20Zr2Ti1 | 21.071 | 98 | −14990.71538 | −0.018 | 0.0005 |
| Our DFT code | r2scan+rvv10 | 500 | Li20Zr2Ti1 | 20.934 | 98 | −14990.75544 | 0.021 | 0.0002 |
| Our DFT code | r2scan+rvv10 | 500 | Li20Zr2Ti1 | 20.870 | 98 | −14990.78054 | −0.047 | 0.0003 |
| Our DFT code | r2scan+rvv10 | 500 | Li20Zr2Ti1 | 20.978 | 98 | −14990.79205 | −0.068 | 0.0007 |
| Our DFT code | r2scan+rvv10 | 500 | Li20Zr2Ti1 | 20.848 | 98 | −14990.80234 | −0.020 | 0.0004 |
| Our DFT code | r2scan+rvv10 | 500 | Li20Zr2Ti1 | 20.644 | 98 | −14990.80168 | 0.137 | 0.0012 |
| Our DFT code | r2scan+rvv10 | 500 | Li20Zr2Ti1 | 20.749 | 98 | −14990.80409 | 0.036 | 0.0009 |
| Our DFT code | r2scan+rvv10 | 500 | Li20Zr2Ti1 | 20.887 | 98 | −14990.80608 | −0.081 | 0.0003 |
| Our DFT code | r2scan+rvv10 | 500 | Li20Zr2Ti1 | 20.900 | 98 | −14990.80482 | −0.078 | 0.0007 |
| Our DFT code | r2scan+rvv10 | 500 | Li20Zr2Ti1 | 20.806 | 98 | −14990.80621 | −0.002 | 0.0003 |
| Our DFT code | r2scan+rvv10 | 500 | Li20Zr2Ti1 | 20.787 | 98 | −14990.80644 | 0.009 | 0.0001 |
